# Phonons of Ba2TiSi2O8 in DFT: Ba12Zr2Ti2Si3Ge3Pb2O36

Calculated with VASP (r²SCAN+rVV10) and phonopy.

## The displacements

| Run | Atom | Displacement (Å) | Energy above the undisplaced cell (meV) | Restoring force over displacement (eV/Å²) | Electronic steps |
| --- | --- | --- | --- | --- | --- |
| 1 | O 1 | 0.0171 0.0000 0.0104 | 3.07 | 11.477 | 11 |
| 2 | O 5 | 0.0171 0.0000 0.0104 | 7.68 | 33.514 | 10 |
| 3 | O 5 | 0.0000 0.0171 0.0104 | 2.40 | 8.546 | 11 |
| 4 | O 5 | 0.0000 −0.0171 0.0104 | 3.25 | 11.293 | 11 |
| 5 | O 21 | 0.0171 0.0000 0.0104 | 5.37 | 23.099 | 10 |
| 6 | O 25 | 0.0171 0.0000 0.0104 | 3.40 | 15.215 | 10 |
| 7 | O 25 | 0.0000 −0.0171 0.0104 | 3.67 | 15.262 | 9 |
| 8 | Si 33 | 0.0171 0.0000 0.0104 | 9.69 | 44.721 | 9 |
| 9 | Si 33 | 0.0000 −0.0171 0.0104 | 10.85 | 49.149 | 11 |
| 10 | Ti 41 | 0.0171 0.0000 0.0104 | 6.87 | 30.244 | 11 |
| 11 | Ba 45 | 0.0171 0.0000 0.0104 | 1.40 | 5.628 | 9 |
| 12 | Ba 45 | 0.0000 −0.0171 0.0104 | 1.94 | 5.482 | 9 |
| 13 | O 1 | −0.0171 0.0000 −0.0104 | 2.99 | 11.321 | 11 |
| 14 | O 5 | −0.0171 0.0000 −0.0104 | 7.79 | 36.433 | 11 |
| 15 | O 5 | 0.0000 −0.0171 −0.0104 | 2.49 | 8.395 | 11 |
| 16 | O 5 | 0.0000 0.0171 −0.0104 | 2.75 | 11.230 | 11 |
| 17 | O 21 | −0.0171 0.0000 −0.0104 | 5.58 | 24.161 | 9 |
| 18 | O 25 | −0.0171 0.0000 −0.0104 | 4.14 | 15.046 | 10 |
| 19 | O 25 | 0.0000 0.0171 −0.0104 | 3.89 | 15.096 | 11 |
| 20 | Si 33 | −0.0171 0.0000 −0.0104 | 9.55 | 44.002 | 11 |
| 21 | Si 33 | 0.0000 0.0171 −0.0104 | 9.70 | 46.249 | 9 |
| 22 | Ti 41 | −0.0171 0.0000 −0.0104 | 6.66 | 29.943 | 9 |
| 23 | Ba 45 | −0.0171 0.0000 −0.0104 | 2.36 | 5.693 | 9 |
| 24 | Ba 45 | 0.0000 0.0171 −0.0104 | 1.75 | 5.500 | 9 |

## The run that the report quotes

```
DAV:   5    -0.706021068806E+03    0.40525E-02   -0.26591E-02   816   0.912E-01    0.202E-01
DAV:   6    -0.706021317447E+03   -0.24864E-03   -0.30022E-03   840   0.290E-01    0.657E-02
DAV:   7    -0.706021355742E+03   -0.38296E-04   -0.25475E-04   832   0.944E-02    0.340E-02
DAV:   8    -0.706021379741E+03   -0.23999E-04   -0.11203E-04   776   0.441E-02    0.147E-02
DAV:   9    -0.706021381635E+03   -0.18945E-05   -0.10734E-05   576   0.249E-02    0.839E-03
DAV:  10    -0.706021385708E+03   -0.40729E-05   -0.30714E-05   648   0.250E-02    0.928E-03
DAV:  11    -0.706021384514E+03    0.11947E-05   -0.20820E-06   376   0.133E-02
   1 F= -.70602138E+03 E0= -.70602138E+03  d E =-.218312E-46
```

```
  FREE ENERGIE OF THE ION-ELECTRON SYSTEM (eV)
  ---------------------------------------------------
  free  energy   TOTEN  =      -706.02138451 eV

  energy  without entropy=     -706.02138451  energy(sigma->0) =     -706.02138451
 POSITION                                       TOTAL-FORCE (eV/Angst)
 -----------------------------------------------------------------------------------
      4.26545     -4.26545      6.23683        -0.002113      0.004058      0.028244
      4.26545      4.26545      6.23683        -0.001128      0.004949     -0.011777
      0.00000     -0.00000      1.06803         0.001565     -0.000764     -0.002498
      0.00000     -0.00000      6.23683        -0.007171      0.000216      0.001049
      6.76478      0.65673     13.66090        -0.006451      0.011737     -0.011115
      6.76478      0.65673      8.49209         0.016816      0.010319     -0.006480
      1.76612     -0.65673      8.49209         0.009822     -0.072913      0.028742
      1.76612     -0.65673      3.32328         0.002700     -0.009695     -0.015630
      7.87416     -1.76612      8.49209        -0.014013     -0.009967     -0.009681
      7.87416     -1.76612     13.66090        -0.009118     -0.008178     -0.010075
      0.65673      1.76612      3.32328         0.014102      0.010869     -0.010788
      0.65673      1.76612      8.49209         0.007120      0.003109     -0.008394
      3.60871     -2.49933      8.49209         0.102710     -0.409889      0.223136
      3.60871      6.03156      8.49209        -0.007680      0.000511     -0.014767
      6.03156     -3.60871      8.49209        -0.028308      0.012544     -0.011343
      6.03156      4.92218      8.49209         0.004361      0.007748     -0.009963
      2.49933     -4.92218      8.49209         0.015997      0.017148     -0.012820
      2.49933      3.60871      8.49209        -0.003006     -0.006427     -0.009784
      4.92218     -6.03156      8.49209         0.001173      0.022077     -0.017078
      4.92218      2.49933      8.49209         0.010404      0.013002     -0.005706
      4.26545     -0.00000      8.41748        -0.069187     -0.124671      0.000242
      4.26545      0.00000      3.24868         0.001450      0.002987     -0.003972
      0.00000     -4.26545      3.24868        -0.008064      0.001793     -0.000818
      0.00000      4.26545      3.24868         0.007193      0.000088      0.003145
      5.33946      1.07401     11.38628         0.007295      0.010244      0.025662
      5.33946      1.07401      6.21747         0.020568      0.020373      0.012516
      1.07401     -5.33946      6.21747         0.009754     -0.004894      0.028002
      1.07401      3.19143      6.21747         0.005467     -0.001496      0.020283
      7.45688      5.33946     11.38628        -0.006945      0.005296      0.025000
      7.45688     -3.19143     11.38628        -0.009187      0.006943      0.022245
      3.19143     -1.07401      6.21747        -0.012544     -0.089382      0.340763
      3.19143     -1.07401     11.38628        -0.007488     -0.013200      0.011893
      3.17261     -1.10994      7.81849        -0.026105      0.789408     -0.629814
      3.17261     -1.09283      2.63932         0.009688      0.010875     -0.005316
      7.43806     -3.17261      7.80812         0.031234     -0.003934     -0.022021
      7.43806      5.35828      7.80812         0.005731     -0.006272     -0.018434
      1.09283      3.17261      2.63932        -0.029436     -0.000437     -0.025501
      1.09283      3.17261      7.80812        -0.006883      0.004767     -0.016771
      5.35828     -7.43806      7.80812        -0.007106     -0.025532     -0.020706
      5.35828      1.09283      7.80812        -0.060061     -0.060098     -0.018337
      4.26545     -4.26545      7.92603         0.039956     -0.107148     -0.028550
      4.26545      4.26545      7.92603         0.000201     -0.006959     -0.003446
      0.00000      0.00000      2.75722        -0.005971      0.003128     -0.006057
      0.00000     -0.00000      7.92603         0.014060     -0.000032     -0.012923
      1.47588      5.74133      5.13937        -0.014415      0.008852      0.048686
      1.47588     -2.78957      5.13937         0.023617      0.033067      0.016482
      5.74133     -1.47588     10.30817         0.034587      0.001250      0.030177
      5.74133     -1.47588      5.13937         0.001884     -0.003373      0.025527
      2.78957      1.47588      5.13937        -0.010615     -0.013899      0.047655
      2.78957      1.47588     10.30817        -0.012593      0.008300      0.001814
      7.05502     -5.74133     10.30817        -0.017150     -0.023837      0.024265
      7.05502      2.78957     10.30817        -0.016718     -0.022663      0.015036
 -----------------------------------------------------------------------------------
    total drift:                                0.002638     -0.003175      0.004204
```

## Frequencies at the wave vectors that the supercell holds, in THz

(0.500, 0.500, 0.500): 1.23 1.23 1.30 1.30 1.89 1.89 2.60 2.60 2.84 2.84 3.12 3.12 3.26 3.26 3.85 3.85 4.02 4.02 4.20 4.20 4.61 4.61 4.93 4.93 6.33 6.33 6.68 6.68 7.03 7.03 7.34 7.34 7.50 7.50 9.08 9.08 9.30 9.30 9.47 9.47 10.92 10.92 11.68 11.68 11.89 11.89 12.77 12.77 13.87 13.87 14.06 14.06 15.50 15.50 15.79 15.79 16.38 16.38 17.64 17.64 20.28 20.28 26.01 26.01 26.24 26.24 27.27 27.27 28.33 28.33 28.96 28.96 30.09 30.09 31.03 31.03 31.40 31.40

Further known sources of error: the phonons' missing dipole–dipole term.
